# Phonons of RbN2 in DFT: Cs7K6Rb7Tl7N9

Calculated with VASP (r²SCAN+rVV10) and phonopy.

## The displacements

| Run | Atom | Displacement (Å) | Energy above the undisplaced cell (meV) | Restoring force over displacement (eV/Å²) | Electronic steps |
| --- | --- | --- | --- | --- | --- |
| 1 | Rb 1 | 0.0105 −0.0134 0.0106 | 0.67 | 3.387 | 30 |
| 2 | Rb 1 | 0.0115 −0.0118 −0.0114 | 0.80 | 3.637 | 25 |
| 3 | N 17 | 0.0105 −0.0134 0.0106 | 7.97 | 39.158 | 21 |
| 4 | N 17 | −0.0105 −0.0134 −0.0106 | 7.94 | 39.322 | 24 |
| 5 | N 17 | 0.0115 −0.0118 −0.0114 | 6.47 | 31.963 | 24 |
| 6 | Rb 1 | −0.0105 0.0134 −0.0106 | 0.75 | 3.173 | 28 |
| 7 | Rb 1 | −0.0115 0.0118 0.0114 | 0.75 | 3.626 | 26 |
| 8 | N 17 | −0.0105 0.0134 −0.0106 | 8.44 | 41.792 | 19 |
| 9 | N 17 | 0.0105 0.0134 0.0106 | 8.45 | 42.085 | 20 |
| 10 | N 17 | −0.0115 0.0118 0.0114 | 6.67 | 33.184 | 18 |

## The run that the report quotes

```
DAV:  14    -0.553264137186E+03    0.11506E-03   -0.64364E-04  7928   0.112E-01    0.131E-01
DAV:  15    -0.553264156948E+03   -0.19763E-04   -0.22487E-04  8680   0.755E-02    0.136E-01
DAV:  16    -0.553264082872E+03    0.74076E-04   -0.18925E-04  9664   0.545E-02    0.775E-02
DAV:  17    -0.553264082141E+03    0.73076E-06   -0.28095E-05  6928   0.188E-02    0.619E-02
DAV:  18    -0.553264095773E+03   -0.13631E-04   -0.34681E-05  7184   0.225E-02    0.368E-02
DAV:  19    -0.553264079997E+03    0.15776E-04   -0.18887E-05  6584   0.224E-02    0.171E-02
DAV:  20    -0.553264078946E+03    0.10513E-05   -0.77498E-06  6224   0.104E-02
   1 F= -.55326408E+03 E0= -.55319383E+03  d E =-.140488E+00
```

```
  FREE ENERGIE OF THE ION-ELECTRON SYSTEM (eV)
  ---------------------------------------------------
  free  energy   TOTEN  =      -553.26407895 eV

  energy  without entropy=     -553.12359050  energy(sigma->0) =     -553.19383472
 POSITION                                       TOTAL-FORCE (eV/Angst)
 -----------------------------------------------------------------------------------
      2.59669    -14.24980    -10.67452        -0.020844     -1.239476     -0.017294
     -1.07355    -10.84256     -4.37692        -0.002091     -0.022587      0.000386
      1.92913    -14.26318     -4.67988        -0.001798     -0.016924      0.001827
      4.93181    -17.68379     -4.98285         0.001653     -0.024705      0.000029
      4.27471    -10.84256      1.02234        -0.005471     -0.025082      0.001378
      1.92913     -7.42195     -4.67988        -0.001559     -0.017714      0.001426
      4.93181    -10.84256     -4.98285        -0.001784     -0.026098      0.000592
      7.93449    -14.26318     -5.28582        -0.001537     -0.015823      0.001832
     -1.27203     -7.42195     -1.32531        -0.001394     -0.028251     -0.004870
      1.73065    -10.84256     -1.62828         0.000883     -0.026505      0.002306
      4.73333    -14.26318     -1.93124         0.000211     -0.018659     -0.000277
      2.38775    -10.84256     -7.63347         0.002277     -0.026644     -0.004784
      1.73065     -4.00133     -1.62828         0.001842     -0.027755     -0.001045
      4.73333     -7.42195     -1.93124         0.003348     -0.021273     -0.003505
      7.73601    -10.84256     -2.23421         0.001627     -0.023574     -0.001319
      4.07623     -7.42195      4.07395         0.003837     -0.040832      0.000261
      2.58623    -13.10174    -10.68508         0.006773      1.214156      0.010419
     -1.07355     -9.68113     -4.37692        -0.006487      0.025504      0.002349
      1.92913    -13.10174     -4.67988        -0.001971      0.016269      0.001658
      4.93181    -16.52236     -4.98285        -0.001800      0.020776      0.001507
      4.27471     -9.68113      1.02234        -0.002910      0.020515      0.001328
      1.92913     -6.26051     -4.67988        -0.001923      0.017005      0.001441
      4.93181     -9.68113     -4.98285         0.001870      0.029884      0.000828
      7.93449    -13.10174     -5.28582        -0.002950      0.017737      0.000572
     -1.27203     -6.26051     -1.32531         0.001065      0.030695     -0.002308
      1.73065     -9.68113     -1.62828         0.002375      0.022320     -0.000442
      4.73333    -13.10174     -1.93124         0.000487      0.019106      0.000387
      2.38775     -9.68113     -7.63347         0.002179      0.021906     -0.001578
      1.73065     -2.83990     -1.62828         0.001218      0.031295      0.003022
      4.73333     -6.26051     -1.93124         0.003854      0.021709     -0.002909
      7.73601     -9.68113     -2.23421         0.002796      0.026221     -0.005343
      4.07623     -6.26051      4.07395         0.005191      0.039883      0.001973
     -1.06199     -6.84123     -4.34602         0.025716      0.004102     -0.000454
      1.94069    -10.26185     -4.64899         0.001263      0.000229      0.002032
      4.94336    -13.68246     -4.95196         0.001957      0.000203      0.002231
      7.94604    -17.10308     -5.25492        -0.000583      0.018823      0.000459
      7.28894    -10.26185      0.75027         0.000882     -0.000649      0.002346
      4.94336     -6.84123     -4.95196        -0.014189     -0.000804      0.004485
      7.94604    -10.26185     -5.25492         0.004933      0.001779      0.006116
      4.28626     -6.84123      1.05324        -0.000119     -0.000051      0.001869
      2.37619    -13.68246     -7.66436        -0.003454      0.004406      0.022381
     -1.28359    -10.26185     -1.35620        -0.000864      0.000356     -0.002231
      1.71909    -13.68246     -1.65917         0.001523     -0.000227     -0.017163
     -0.62649    -10.26185     -7.36140        -0.000882     -0.000315     -0.002164
     -1.28359     -3.42062     -1.35620        -0.002065     -0.000944     -0.003120
      1.71909     -6.84123     -1.65917        -0.000683      0.000018     -0.001584
      4.72177    -10.26185     -1.96214        -0.001254      0.000136     -0.002089
      7.72445    -13.68246     -2.26510        -0.001149     -0.000142     -0.002961
 -----------------------------------------------------------------------------------
    total drift:                                0.000691     -0.000029      0.000185
```

## Frequencies at the wave vectors that the supercell holds, in THz

(0.500, 0.500, 0.000): 0.26i 1.45 1.86 2.18 2.56 2.89 4.18 4.64 5.33 5.74 5.76 6.51 8.18 8.73 9.15 9.31 53.70 54.02

(0.000, 0.500, 0.000): 1.27 1.36 2.66 2.72 3.40 3.44 4.26 4.32 5.46 5.49 6.07 6.11 9.05 9.34 9.80 9.86 54.55 54.90

(0.250, −0.250, 0.500): 1.28 1.36 2.50 2.70 3.41 3.44 4.22 4.35 5.48 5.53 6.08 6.12 9.06 9.32 9.77 9.87 54.65 54.89

(0.250, 0.250, 0.500): 1.72 1.75 2.27 2.81 2.90 3.00 4.15 4.42 5.44 5.67 6.04 6.37 8.64 9.28 9.35 9.40 53.96 55.33

Further known sources of error: the electrons' incomplete convergence.
